# More states and competing phases in DFT: Cs5K5Rb6Tl5Au6Cl18F9

DFT here is VASP in r²SCAN+rVV10.

K2TlF5, as DFT relaxed it:
Pnma; a 10.453, b 7.249, c 6.474, α 90.0, β 90.0, γ 90.0
K 8d 0.169 0.506 0.450
Tl 4c 0.497 0.250 0.434
F 4c 0.489 0.250 0.097
F 8d 0.426 0.960 0.338
F 4c 0.197 0.250 0.157
F 4c 0.327 0.250 0.621
K has 8 F at 2.61–2.79 Å; Tl has 7 F at 2.14–2.31 Å.

The relaxation of K2TlF5 on the coarser k-mesh, printed by the script:
step   energy/eV  volume/Å³  force/(eV/Å)  pressure/GPa  cycles
   1  -416.09399    502.843        0.0588        -0.944       9
   2  -416.13079    492.848        0.0561        -0.118      13
   3  -416.13821    490.554        0.0061         0.061      10

VASP's OSZICAR for K2TlF5, on the final 4×3×3 k-mesh:
       N       E                     dE             d eps       ncg     rms          rms(c)
DAV:   1    -0.416140121770E+03   -0.41614E+03   -0.57184E+00  5648   0.185E+01    0.209E+00
DAV:   2    -0.416133007793E+03    0.71140E-02   -0.47162E-01  6248   0.641E+00    0.161E+00
DAV:   3    -0.416140609778E+03   -0.76020E-02   -0.91302E-02  6992   0.138E+00    0.968E-01
DAV:   4    -0.416140750236E+03   -0.14046E-03   -0.13750E-02  7440   0.716E-01    0.278E-01
DAV:   5    -0.416140667697E+03    0.82539E-04   -0.17098E-03  6888   0.392E-01    0.133E-01
DAV:   6    -0.416140710275E+03   -0.42577E-04   -0.10740E-03  7352   0.199E-01    0.112E-01
DAV:   7    -0.416140695018E+03    0.15257E-04   -0.21912E-04  6368   0.138E-01    0.229E-02
DAV:   8    -0.416140690069E+03    0.49487E-05   -0.10764E-05  3416   0.352E-02
   1 F= -.41614069E+03 E0= -.41614069E+03  d E =-.162581E-26

KRb4Cl5, as DFT relaxed it:
R-3m; a 4.582, b 4.582, c 56.255, α 90.0, β 90.0, γ 120.0
K 3b 0.333 0.667 0.167
Rb 6c 0.000 0.000 0.102
Rb 6c 0.667 0.333 0.034
Cl 6c 0.333 0.667 0.265
Cl 3a 0.000 0.000 0.000
Cl 6c 0.000 0.000 0.197
K has 6 Cl at 3.15 Å; Rb has 6 Cl at 3.27 Å.

The relaxation of KRb4Cl5 on the coarser k-mesh, printed by the script:
step   energy/eV  volume/Å³  force/(eV/Å)  pressure/GPa  cycles
   1  -122.92938    351.882         0.021         -0.48      18
   2  -122.94514    344.891        0.0198        -0.139      14
   3  -122.94864    341.007        0.0015         0.062      16

VASP's OSZICAR for KRb4Cl5, on the final 6×6×2 k-mesh:
       N       E                     dE             d eps       ncg     rms          rms(c)
DAV:   1    -0.122930197337E+03   -0.12293E+03   -0.15501E+00  2888   0.746E+00    0.221E+00
DAV:   2    -0.122951576710E+03   -0.21379E-01   -0.28336E-01  4184   0.235E+00    0.678E+00
DAV:   3    -0.122951571719E+03    0.49910E-05   -0.23246E-02  3888   0.553E-01    0.340E+00
DAV:   4    -0.122952430830E+03   -0.85911E-03   -0.86298E-04  3760   0.147E-01    0.363E+00
DAV:   5    -0.122949571803E+03    0.28590E-02   -0.37959E-02  3656   0.101E+00    0.483E+00
DAV:   6    -0.122950615838E+03   -0.10440E-02   -0.75676E-03  3256   0.343E-01    0.583E+00
DAV:   7    -0.122950598441E+03    0.17397E-04   -0.49266E-04  4256   0.867E-02    0.603E+00
DAV:   8    -0.122949882434E+03    0.71601E-03   -0.13695E-03  3712   0.254E-01    0.377E+00
DAV:   9    -0.122949562799E+03    0.31964E-03   -0.13647E-03  3800   0.256E-01    0.178E+00
DAV:  10    -0.122949167375E+03    0.39542E-03   -0.47680E-04  2864   0.109E-01    0.176E+00
DAV:  11    -0.122948989053E+03    0.17832E-03   -0.67247E-04  3728   0.958E-02    0.208E+00
DAV:  12    -0.122948964461E+03    0.24592E-04   -0.13955E-04  2976   0.478E-02    0.189E+00
DAV:  13    -0.122948952725E+03    0.11736E-04   -0.60618E-05  3248   0.280E-02    0.177E+00
DAV:  14    -0.122948944291E+03    0.84338E-05   -0.15047E-04  3480   0.612E-02    0.104E+00
DAV:  15    -0.122948926864E+03    0.17427E-04   -0.51049E-05  3600   0.415E-02    0.708E-01
DAV:  16    -0.122948905973E+03    0.20891E-04   -0.58879E-05  3440   0.392E-02    0.345E-01
DAV:  17    -0.122948895780E+03    0.10193E-04   -0.34012E-05  3240   0.294E-02    0.197E-01
DAV:  18    -0.122948892267E+03    0.35134E-05   -0.17452E-05  3224   0.247E-02    0.727E-02
DAV:  19    -0.122948891358E+03    0.90868E-06   -0.77514E-06  2600   0.149E-02
   1 F= -.12294889E+03 E0= -.12294889E+03  d E =-.250949E-27

KRb5Cl6, as DFT relaxed it:
C2/m; a 7.963, b 13.789, c 7.960, α 90.0, β 109.5, γ 90.0
K 2a 0.000 0.000 0.000
Rb 4h 0.500 0.668 0.500
Rb 4g 0.500 0.834 0.000
Rb 2d 0.500 0.000 0.500
Cl 8j 0.244 0.837 0.245
Cl 4i 0.243 0.000 0.754
K has 6 Cl at 3.17–3.18 Å; Rb has 6 Cl at 3.25–3.32 Å.

The relaxation of KRb5Cl6 on the coarser k-mesh, printed by the script:
step   energy/eV  volume/Å³  force/(eV/Å)  pressure/GPa  cycles
   1  -149.04768    423.978        0.0092        -0.454       9
   2  -149.06471    415.555        0.0095        -0.108      12
   3  -149.06652    411.993        0.0009         0.046      15

VASP's OSZICAR for KRb5Cl6, on the final 3×4×4 k-mesh:
       N       E                     dE             d eps       ncg     rms          rms(c)
DAV:   1    -0.149044966856E+03   -0.14904E+03   -0.19616E+00  2346   0.728E+00    0.248E+00
DAV:   2    -0.149063887104E+03   -0.18920E-01   -0.25702E-01  4386   0.220E+00    0.259E+00
DAV:   3    -0.149063547812E+03    0.33929E-03   -0.10227E-02  3092   0.409E-01    0.189E+00
DAV:   4    -0.149065545672E+03   -0.19979E-02   -0.12041E-02  3844   0.390E-01    0.452E+00
DAV:   5    -0.149066021647E+03   -0.47597E-03   -0.29630E-03  3318   0.179E-01    0.855E+00
DAV:   6    -0.149067521846E+03   -0.15002E-02   -0.21798E-02  3330   0.436E-01    0.598E+00
DAV:   7    -0.149066586714E+03    0.93513E-03   -0.28734E-03  3316   0.180E-01    0.223E+00
DAV:   8    -0.149066536376E+03    0.50338E-04   -0.15097E-04  3246   0.441E-02    0.149E+00
DAV:   9    -0.149066493958E+03    0.42419E-04   -0.31954E-04  3544   0.443E-02    0.249E-01
DAV:  10    -0.149066492362E+03    0.15960E-05   -0.66139E-06  2188   0.145E-02
   1 F= -.14906649E+03 E0= -.14906649E+03  d E =-.261192E-30

K2RbCl3, as DFT relaxed it:
P-3m1; a 4.474, b 4.474, c 11.007, α 90.0, β 90.0, γ 120.0
K 2d 0.667 0.333 0.160
Rb 1b 0.000 0.000 0.500
Cl 1a 0.000 0.000 0.000
Cl 2d 0.333 0.667 0.321
K has 6 Cl at 3.13 Å; Rb has 6 Cl at 3.25 Å.

The relaxation of K2RbCl3 on the coarser k-mesh, printed by the script:
step  energy/eV  volume/Å³  force/(eV/Å)  pressure/GPa  cycles
   1  -63.00496    196.421        0.0127        -0.487      12
   2  -63.01353    192.518        0.0139        -0.115      15
   3   -63.0146    190.824        0.0013         0.055      15

VASP's OSZICAR for K2RbCl3, on the final 6×6×2 k-mesh:
       N       E                     dE             d eps       ncg     rms          rms(c)
DAV:   1    -0.630228676684E+02   -0.63023E+02   -0.10346E+00  1392   0.704E+00    0.275E+00
DAV:   2    -0.630212850970E+02    0.15826E-02   -0.12550E-01  1816   0.232E+00    0.378E+00
DAV:   3    -0.630317535745E+02   -0.10468E-01   -0.22793E-02  1856   0.845E-01    0.711E+00
DAV:   4    -0.630154053310E+02    0.16348E-01   -0.37748E-02  1736   0.129E+00    0.215E+00
DAV:   5    -0.630159048653E+02   -0.49953E-03   -0.12910E-02  1800   0.515E-01    0.139E+00
DAV:   6    -0.630158354454E+02    0.69420E-04   -0.52421E-04  1736   0.132E-01    0.121E+00
DAV:   7    -0.630153702479E+02    0.46520E-03   -0.15318E-04  1736   0.100E-01    0.858E-01
DAV:   8    -0.630150358079E+02    0.33444E-03   -0.46679E-04  1600   0.152E-01    0.442E-01
DAV:   9    -0.630149038240E+02    0.13198E-03   -0.38433E-04  1824   0.124E-01    0.193E-01
DAV:  10    -0.630148704080E+02    0.33416E-04   -0.23083E-04  1712   0.662E-02    0.286E-01
DAV:  11    -0.630148468700E+02    0.23538E-04   -0.67083E-05  1784   0.416E-02    0.257E-01
DAV:  12    -0.630148423214E+02    0.45486E-05   -0.13135E-05  1776   0.181E-02    0.147E-01
DAV:  13    -0.630148409464E+02    0.13750E-05   -0.18997E-06  1272   0.146E-02
   1 F= -.63014841E+02 E0= -.63014841E+02  d E =-.138192E-22
